# A comparison of methods: Si3SnGeO9

The nominal charges in Si3SnGeO9 are Si +4, Sn +2, Ge +4 and O -2.

VASP's OUTCAR for polymorph F1, relaxed in r2SCAN+D3(BJ)
  FREE ENERGIE OF THE ION-ELECTRON SYSTEM (eV)
  ---------------------------------------------------
  free  energy   TOTEN  =      -619.86541553 eV
  energy  without entropy=     -619.86541553  energy(sigma->0) =     -619.86541553
 Edisp (eV)   -3.97529
  in kB      -0.58527    -0.60404    -0.56508     0.00791     0.00223    -0.00237
  external pressure =       -0.58 kB  Pullay stress =        0.00 kB
 VOLUME and BASIS-vectors are now :
 -----------------------------------------------------------------------------
  energy-cutoff  :      600.00
  volume of cell :      798.18
      direct lattice vectors                 reciprocal lattice vectors
     4.990400422  0.005534266  0.007189762     0.200357636  0.009819926  0.011241505
    -0.403071529  8.221922295  0.001760231    -0.000151663  0.121616128  0.011655923
    -0.999864672 -1.865382074 19.450103585    -0.000074049 -0.000014636  0.051408398
  length of vectors
     4.990408670  8.231796644 19.564915259     0.200912878  0.122173508  0.051408453

VASP's OUTCAR for polymorph F1, relaxed in r2SCAN+D4
  FREE ENERGIE OF THE ION-ELECTRON SYSTEM (eV)
  ---------------------------------------------------
  free  energy   TOTEN  =      -620.01497432 eV
  energy  without entropy=     -620.01497432  energy(sigma->0) =     -620.01497432
  Edisp (eV):   -4.08680
  in kB      -1.72414    -1.76868    -1.71579    -0.04901     0.00861    -0.01400
  external pressure =       -1.74 kB  Pullay stress =        0.00 kB
 VOLUME and BASIS-vectors are now :
 -----------------------------------------------------------------------------
  energy-cutoff  :      600.00
  volume of cell :      805.52
      direct lattice vectors                 reciprocal lattice vectors
     4.997163721  0.012471542  0.014646074     0.200057860  0.009516404  0.010886049
    -0.392227705  8.242809982  0.002417890    -0.000336660  0.121298436  0.011577506
    -0.974912022 -1.868681404 19.549971175    -0.000149834 -0.000022131  0.051141383
  length of vectors
     4.997200746  8.252136984 19.663260070     0.200579698  0.121850165  0.051141608

VASP's OUTCAR for polymorph F1, relaxed in r2SCAN+rVV10
  FREE ENERGIE OF THE ION-ELECTRON SYSTEM (eV)
  ---------------------------------------------------
  free  energy   TOTEN  =      -603.96191922 eV
  energy  without entropy=     -603.96191922  energy(sigma->0) =     -603.96191922
  in kB      -1.07820    -1.05786    -1.01367     0.04970     0.02444    -0.04052
  external pressure =       -1.05 kB  Pullay stress =        0.00 kB
 VOLUME and BASIS-vectors are now :
 -----------------------------------------------------------------------------
  energy-cutoff  :      600.00
  volume of cell :      790.68
      direct lattice vectors                 reciprocal lattice vectors
     4.986037261 -0.016134796 -0.020509202     0.200634864  0.009462262  0.010738482
    -0.385384718  8.196642732 -0.022085788     0.000441846  0.122052656  0.011398210
    -0.951038941 -1.804443421 19.358945702     0.000213060  0.000149269  0.051680086
  length of vectors
     4.986105547  8.205727344 19.466105667     0.201144719  0.122584523  0.051680741

VASP's OUTCAR for polymorph F2, relaxed in r2SCAN+D3(BJ)
  FREE ENERGIE OF THE ION-ELECTRON SYSTEM (eV)
  ---------------------------------------------------
  free  energy   TOTEN  =      -619.56403499 eV
  energy  without entropy=     -619.56403499  energy(sigma->0) =     -619.56403499
 Edisp (eV)   -3.76727
  in kB      -2.40415    -2.45326    -2.49016    -0.00398    -0.09380    -0.00554
  external pressure =       -2.45 kB  Pullay stress =        0.00 kB
 VOLUME and BASIS-vectors are now :
 -----------------------------------------------------------------------------
  energy-cutoff  :      600.00
  volume of cell :      840.64
      direct lattice vectors                 reciprocal lattice vectors
     9.549515314 -0.010107558  0.025620209     0.104786723 -0.058112105 -0.048781212
     4.749248514  8.556400123  0.008769075     0.000071485  0.116811979  0.019439098
     3.840534801 -1.715281479 10.293218520    -0.000260879  0.000045128  0.097256200
  length of vectors
     9.549555031  9.786083047 11.119453476     0.129371097  0.118418420  0.097256561

VASP's OUTCAR for polymorph F2, relaxed in r2SCAN+D4
  FREE ENERGIE OF THE ION-ELECTRON SYSTEM (eV)
  ---------------------------------------------------
  free  energy   TOTEN  =      -619.72005751 eV
  energy  without entropy=     -619.72005751  energy(sigma->0) =     -619.72005751
  Edisp (eV):   -3.92947
  in kB      -1.63143    -1.70299    -1.67575     0.02763    -0.04506     0.04317
  external pressure =       -1.67 kB  Pullay stress =        0.00 kB
 VOLUME and BASIS-vectors are now :
 -----------------------------------------------------------------------------
  energy-cutoff  :      600.00
  volume of cell :      839.30
      direct lattice vectors                 reciprocal lattice vectors
     9.539451621 -0.008280499  0.029732897     0.104929416 -0.058158531 -0.048790141
     4.745869038  8.550450731  0.014339279     0.000041048  0.116897605  0.019385765
     3.840638624 -1.708931769 10.296853322    -0.000303048  0.000005147  0.097230937
  length of vectors
     9.539501551  9.779247734 11.121876693     0.129510907  0.118494133  0.097231409

VASP's OUTCAR for polymorph F2, relaxed in r2SCAN+rVV10
  FREE ENERGIE OF THE ION-ELECTRON SYSTEM (eV)
  ---------------------------------------------------
  free  energy   TOTEN  =      -603.60443856 eV
  energy  without entropy=     -603.60443856  energy(sigma->0) =     -603.60443856
  in kB      -0.45167    -0.11685    -0.07317     0.06707    -0.05443     0.11778
  external pressure =       -0.21 kB  Pullay stress =        0.00 kB
 VOLUME and BASIS-vectors are now :
 -----------------------------------------------------------------------------
  energy-cutoff  :      600.00
  volume of cell :      821.93
      direct lattice vectors                 reciprocal lattice vectors
     9.471010181  0.031725534 -0.067104668     0.105429976 -0.058356096 -0.049519634
     4.690881861  8.491537829 -0.019657471    -0.000255825  0.117951129  0.019657963
     3.857942854 -1.693078508 10.208966268     0.000692510 -0.000156465  0.097665464
  length of vectors
     9.471301040  9.701081061 11.044149137     0.130280881  0.119578299  0.097668044

VASP's OUTCAR for polymorph F3, relaxed in r2SCAN+D3(BJ)
  FREE ENERGIE OF THE ION-ELECTRON SYSTEM (eV)
  ---------------------------------------------------
  free  energy   TOTEN  =      -309.78199998 eV
  energy  without entropy=     -309.78199998  energy(sigma->0) =     -309.78199998
 Edisp (eV)   -1.84459
  in kB      -2.61961    -2.71148    -2.65819    -0.03036    -0.04483    -0.01108
  external pressure =       -2.66 kB  Pullay stress =        0.00 kB
 VOLUME and BASIS-vectors are now :
 -----------------------------------------------------------------------------
  energy-cutoff  :      600.00
  volume of cell :      429.03
      direct lattice vectors                 reciprocal lattice vectors
     4.916293837  0.004520977 -0.000318704     0.203408988 -0.004393995 -0.004744606
     0.181743561  8.430801611 -0.016150490    -0.000111952  0.118527781 -0.045579891
     0.327196851  3.977908053 10.343508446     0.000006093  0.000184935  0.096607680
  length of vectors
     4.916295926  8.432775781 11.086883116     0.203511756  0.126989661  0.096607857

VASP's OUTCAR for polymorph F3, relaxed in r2SCAN+D4
  FREE ENERGIE OF THE ION-ELECTRON SYSTEM (eV)
  ---------------------------------------------------
  free  energy   TOTEN  =      -309.85757319 eV
  energy  without entropy=     -309.85757319  energy(sigma->0) =     -309.85757319
  Edisp (eV):   -1.92211
  in kB      -3.11260    -3.02408    -3.37047     0.05187    -0.23996    -0.09565
  external pressure =       -3.17 kB  Pullay stress =        0.00 kB
 VOLUME and BASIS-vectors are now :
 -----------------------------------------------------------------------------
  energy-cutoff  :      600.00
  volume of cell :      428.92
      direct lattice vectors                 reciprocal lattice vectors
     4.914070432  0.004414350  0.002876391     0.203504086 -0.004390461 -0.004877871
     0.181482152  8.431833562 -0.017893026    -0.000079790  0.118503222 -0.045550508
     0.333710840  3.976105384 10.343565674    -0.000056729  0.000206216  0.096601020
  length of vectors
     4.914073256  8.433805378 11.086484015     0.203609879  0.126956169  0.096601257

VASP's OUTCAR for polymorph F3, relaxed in r2SCAN+rVV10
  FREE ENERGIE OF THE ION-ELECTRON SYSTEM (eV)
  ---------------------------------------------------
  free  energy   TOTEN  =      -301.79084479 eV
  energy  without entropy=     -301.79084479  energy(sigma->0) =     -301.79084479
  in kB      -1.33392    -1.37398    -1.28728    -0.06602    -0.20597     0.15977
  external pressure =       -1.33 kB  Pullay stress =        0.00 kB
 VOLUME and BASIS-vectors are now :
 -----------------------------------------------------------------------------
  energy-cutoff  :      600.00
  volume of cell :      423.53
      direct lattice vectors                 reciprocal lattice vectors
     4.891474073 -0.015650460  0.002281288     0.204424011 -0.004852303 -0.004685186
     0.199916271  8.381459431  0.042326866     0.000403569  0.119530112 -0.045301330
     0.330283215  3.921363313 10.349680319    -0.000046710 -0.000487770  0.096807642
  length of vectors
     4.891499642  8.383950159 11.072581449     0.204535258  0.127827309  0.096808883

VASP's OUTCAR for polymorph S724, relaxed in r2SCAN+D3(BJ)
  FREE ENERGIE OF THE ION-ELECTRON SYSTEM (eV)
  ---------------------------------------------------
  free  energy   TOTEN  =      -309.70713332 eV
  energy  without entropy=     -309.70713332  energy(sigma->0) =     -309.70713332
 Edisp (eV)   -1.81031
  in kB      -1.75284    -1.32498    -1.80098     0.20461     0.07195    -0.10211
  external pressure =       -1.63 kB  Pullay stress =        0.00 kB
 VOLUME and BASIS-vectors are now :
 -----------------------------------------------------------------------------
  energy-cutoff  :      600.00
  volume of cell :      437.66
      direct lattice vectors                 reciprocal lattice vectors
     4.921532447  0.001947952  0.007409171     0.203192980 -0.003137533 -0.001988299
     0.131315292  8.508435788 -0.006615075     0.000016105  0.117497833 -0.041588930
     0.159354219  3.698441271 10.448967977    -0.000144070  0.000076611  0.095678312
  length of vectors
     4.921538409  8.509451629 11.085341374     0.203226929  0.124641006  0.095678451

VASP's OUTCAR for polymorph S724, relaxed in r2SCAN+D4
  FREE ENERGIE OF THE ION-ELECTRON SYSTEM (eV)
  ---------------------------------------------------
  free  energy   TOTEN  =      -309.78467842 eV
  energy  without entropy=     -309.78467842  energy(sigma->0) =     -309.78467842
  Edisp (eV):   -1.88617
  in kB      -2.02517    -1.72209    -2.18059     0.22609     0.02809    -0.05869
  external pressure =       -1.98 kB  Pullay stress =        0.00 kB
 VOLUME and BASIS-vectors are now :
 -----------------------------------------------------------------------------
  energy-cutoff  :      600.00
  volume of cell :      438.02
      direct lattice vectors                 reciprocal lattice vectors
     4.924733113  0.002480157  0.007875737     0.203061491 -0.003157621 -0.002008562
     0.132319364  8.513882554 -0.007292247     0.000007392  0.117419481 -0.041598668
     0.160839280  3.699977005 10.443857728    -0.000153124  0.000084367  0.095722529
  length of vectors
     4.924740035  8.514913842 11.081058765     0.203095973  0.124570397  0.095722688

VASP's OUTCAR for polymorph S724, relaxed in r2SCAN+rVV10
  FREE ENERGIE OF THE ION-ELECTRON SYSTEM (eV)
  ---------------------------------------------------
  free  energy   TOTEN  =      -301.69589281 eV
  energy  without entropy=     -301.69589281  energy(sigma->0) =     -301.69589281
  in kB      -1.80667    -1.99425    -1.90370    -0.06589    -0.05592     0.09918
  external pressure =       -1.90 kB  Pullay stress =        0.00 kB
 VOLUME and BASIS-vectors are now :
 -----------------------------------------------------------------------------
  energy-cutoff  :      600.00
  volume of cell :      434.63
      direct lattice vectors                 reciprocal lattice vectors
     4.907695721 -0.018556564 -0.015148516     0.203739989 -0.003832269 -0.002311504
     0.159686691  8.491255492 -0.002685048     0.000316181  0.117749049 -0.041805906
     0.187928724  3.701649309 10.427357034     0.000296068  0.000024753  0.095887455
  length of vectors
     4.907754182  8.492757319 11.066494455     0.203789137  0.124950679  0.095887916

VASP's OUTCAR for polymorph S689, relaxed in r2SCAN+D3(BJ)
  FREE ENERGIE OF THE ION-ELECTRON SYSTEM (eV)
  ---------------------------------------------------
  free  energy   TOTEN  =      -619.54309190 eV
  energy  without entropy=     -619.54309190  energy(sigma->0) =     -619.54309190
 Edisp (eV)   -3.72528
  in kB      -0.15137    -0.22116    -0.07155     0.06804    -0.05185    -0.04507
  external pressure =       -0.15 kB  Pullay stress =        0.00 kB
 VOLUME and BASIS-vectors are now :
 -----------------------------------------------------------------------------
  energy-cutoff  :      600.00
  volume of cell :      850.42
      direct lattice vectors                 reciprocal lattice vectors
     4.906211083 -0.001755214 -0.002540468     0.203831431  0.006532557  0.011241272
    -0.266619238  8.333787262 -0.008500851     0.000043371  0.119995722  0.000853769
    -1.142391948 -0.147579634 20.800088439     0.000024913  0.000049839  0.048078441
  length of vectors
     4.906212055  8.338055421 20.831959058     0.204245667  0.119998767  0.048078473

VASP's OUTCAR for polymorph S689, relaxed in r2SCAN+D4
  FREE ENERGIE OF THE ION-ELECTRON SYSTEM (eV)
  ---------------------------------------------------
  free  energy   TOTEN  =      -619.69796705 eV
  energy  without entropy=     -619.69796705  energy(sigma->0) =     -619.69796705
  Edisp (eV):   -3.87511
  in kB      -1.60953    -1.60480    -1.67020    -0.01257    -0.03138     0.03055
  external pressure =       -1.63 kB  Pullay stress =        0.00 kB
 VOLUME and BASIS-vectors are now :
 -----------------------------------------------------------------------------
  energy-cutoff  :      600.00
  volume of cell :      851.62
      direct lattice vectors                 reciprocal lattice vectors
     4.906822277 -0.000932377 -0.002204713     0.203804163  0.006499418  0.011225704
    -0.265254026  8.340580313 -0.013277218     0.000023197  0.119897939  0.000921797
    -1.141127951 -0.159768962 20.809832786     0.000021607  0.000077187  0.048055984
  length of vectors
     4.906822860  8.344807723 20.841709136     0.204216542  0.119901485  0.048056051

VASP's OUTCAR for polymorph S689, relaxed in r2SCAN+rVV10
  FREE ENERGIE OF THE ION-ELECTRON SYSTEM (eV)
  ---------------------------------------------------
  free  energy   TOTEN  =      -603.56381578 eV
  energy  without entropy=     -603.56381578  energy(sigma->0) =     -603.56381578
  in kB      -2.17896    -2.11635    -2.46394    -0.03175     0.07770     0.01131
  external pressure =       -2.25 kB  Pullay stress =        0.00 kB
 VOLUME and BASIS-vectors are now :
 -----------------------------------------------------------------------------
  energy-cutoff  :      600.00
  volume of cell :      844.61
      direct lattice vectors                 reciprocal lattice vectors
     4.891377106  0.006147019 -0.009301510     0.204453590  0.006642274  0.010798157
    -0.273169782  8.310245068  0.060345002    -0.000148167  0.120316932  0.001596384
    -1.088368591 -0.277022164 20.777704900     0.000091958 -0.000346465  0.048128709
  length of vectors
     4.891389812  8.314952576 20.808034708     0.204846261  0.120327613  0.048130044

VASP's OUTCAR for polymorph S734, relaxed in r2SCAN+D3(BJ)
  FREE ENERGIE OF THE ION-ELECTRON SYSTEM (eV)
  ---------------------------------------------------
  free  energy   TOTEN  =      -309.69480244 eV
  energy  without entropy=     -309.69480244  energy(sigma->0) =     -309.69480244
 Edisp (eV)   -1.81092
  in kB      -2.49325    -2.43134    -2.62493     0.11698    -0.12258    -0.11422
  external pressure =       -2.52 kB  Pullay stress =        0.00 kB
 VOLUME and BASIS-vectors are now :
 -----------------------------------------------------------------------------
  energy-cutoff  :      600.00
  volume of cell :      436.45
      direct lattice vectors                 reciprocal lattice vectors
     4.943907277  0.001504672 -0.000496628     0.202270956 -0.008023474 -0.006484854
     0.340076214  8.584789794 -0.014233218    -0.000039810  0.116414385 -0.043596085
     0.482156569  3.848829353 10.277067388     0.000009719  0.000160840  0.097243331
  length of vectors
     4.943907530  8.591534800 10.984720136     0.202533872  0.124309812  0.097243465

VASP's OUTCAR for polymorph S734, relaxed in r2SCAN+D4
  FREE ENERGIE OF THE ION-ELECTRON SYSTEM (eV)
  ---------------------------------------------------
  free  energy   TOTEN  =      -309.77501263 eV
  energy  without entropy=     -309.77501263  energy(sigma->0) =     -309.77501263
  Edisp (eV):   -1.88860
  in kB      -1.97866    -2.02689    -1.87275    -0.02958    -0.01375    -0.03320
  external pressure =       -1.96 kB  Pullay stress =        0.00 kB
 VOLUME and BASIS-vectors are now :
 -----------------------------------------------------------------------------
  energy-cutoff  :      600.00
  volume of cell :      436.83
      direct lattice vectors                 reciprocal lattice vectors
     4.946072263  0.000337327 -0.000245485     0.202180850 -0.007968501 -0.006488517
     0.338193493  8.587357148 -0.008032083    -0.000010107  0.116409811 -0.043674467
     0.481975917  3.857305471 10.281140351     0.000004820  0.000090754  0.097231200
  length of vectors
     4.946072280  8.594017812 10.991494585     0.202441829  0.124333034  0.097231242

VASP's OUTCAR for polymorph S734, relaxed in r2SCAN+rVV10
  FREE ENERGIE OF THE ION-ELECTRON SYSTEM (eV)
  ---------------------------------------------------
  free  energy   TOTEN  =      -301.68598789 eV
  energy  without entropy=     -301.68598789  energy(sigma->0) =     -301.68598789
  in kB      -0.47484    -0.22165    -0.30553     0.00416    -0.05535     0.09748
  external pressure =       -0.33 kB  Pullay stress =        0.00 kB
 VOLUME and BASIS-vectors are now :
 -----------------------------------------------------------------------------
  energy-cutoff  :      600.00
  volume of cell :      431.10
      direct lattice vectors                 reciprocal lattice vectors
     4.920136524 -0.000680663  0.004380668     0.203250930 -0.008003842 -0.006339684
     0.337020559  8.558115837  0.000305770     0.000055325  0.116847542 -0.043981979
     0.471111261  3.853652462 10.238645257    -0.000086964 -0.000000065  0.097673198
  length of vectors
     4.920138521  8.564749245 10.949997252     0.203507232  0.124850974  0.097673236

VASP's OUTCAR for polymorph S738, relaxed in r2SCAN+D3(BJ)
  FREE ENERGIE OF THE ION-ELECTRON SYSTEM (eV)
  ---------------------------------------------------
  free  energy   TOTEN  =      -309.70695234 eV
  energy  without entropy=     -309.70695234  energy(sigma->0) =     -309.70695234
 Edisp (eV)   -1.84988
  in kB      -1.29760    -1.33674    -1.33834    -0.02132    -0.01444    -0.02396
  external pressure =       -1.32 kB  Pullay stress =        0.00 kB
 VOLUME and BASIS-vectors are now :
 -----------------------------------------------------------------------------
  energy-cutoff  :      600.00
  volume of cell :      427.91
      direct lattice vectors                 reciprocal lattice vectors
     4.928107398  0.006211851  0.000914610     0.202920163 -0.001360871 -0.004264984
     0.055973011  8.389747650 -0.013906668    -0.000142235  0.119123317 -0.042669574
     0.242249640  3.705299878 10.343509692    -0.000018134  0.000160280  0.096621992
  length of vectors
     4.928111398  8.389945888 10.989819144     0.202969541  0.126534886  0.096622126

VASP's OUTCAR for polymorph S738, relaxed in r2SCAN+D4
  FREE ENERGIE OF THE ION-ELECTRON SYSTEM (eV)
  ---------------------------------------------------
  free  energy   TOTEN  =      -309.78158020 eV
  energy  without entropy=     -309.78158020  energy(sigma->0) =     -309.78158020
  Edisp (eV):   -1.92289
  in kB      -2.62846    -2.55996    -2.85797     0.14857    -0.15000    -0.11539
  external pressure =       -2.68 kB  Pullay stress =        0.00 kB
 VOLUME and BASIS-vectors are now :
 -----------------------------------------------------------------------------
  energy-cutoff  :      600.00
  volume of cell :      428.54
      direct lattice vectors                 reciprocal lattice vectors
     4.927273263  0.007367532  0.002374208     0.202956197 -0.001408649 -0.004323554
     0.057933820  8.399290369 -0.017028365    -0.000157366  0.118972391 -0.042602848
     0.246154534  3.705710968 10.347631086    -0.000046826  0.000196108  0.096571360
  length of vectors
     4.927279344  8.399507426 10.993923546     0.203007131  0.126370318  0.096571571

VASP's OUTCAR for polymorph S738, relaxed in r2SCAN+rVV10
  FREE ENERGIE OF THE ION-ELECTRON SYSTEM (eV)
  ---------------------------------------------------
  free  energy   TOTEN  =      -301.71201694 eV
  energy  without entropy=     -301.71201694  energy(sigma->0) =     -301.71201694
  in kB      -1.43767    -1.33324    -1.44876     0.14956     0.02635     0.05645
  external pressure =       -1.41 kB  Pullay stress =        0.00 kB
 VOLUME and BASIS-vectors are now :
 -----------------------------------------------------------------------------
  energy-cutoff  :      600.00
  volume of cell :      423.17
      direct lattice vectors                 reciprocal lattice vectors
     4.905686838 -0.017664963  0.013844973     0.203848874 -0.001812889 -0.003666568
     0.075143595  8.355681584  0.046368134     0.000551203  0.119908904 -0.042314407
     0.218511009  3.649311610 10.344122285    -0.000275310 -0.000535072  0.096867842
  length of vectors
     4.905738180  8.356148114 10.971147986     0.203889906  0.127157218  0.096869711

VASP's OUTCAR for polymorph S736, relaxed in r2SCAN+D3(BJ)
  FREE ENERGIE OF THE ION-ELECTRON SYSTEM (eV)
  ---------------------------------------------------
  free  energy   TOTEN  =      -309.76278707 eV
  energy  without entropy=     -309.76278707  energy(sigma->0) =     -309.76278707
 Edisp (eV)   -1.89832
  in kB      -1.19554    -1.20823    -1.31191     0.00000     0.00000    -0.00733
  external pressure =       -1.24 kB  Pullay stress =        0.00 kB
 VOLUME and BASIS-vectors are now :
 -----------------------------------------------------------------------------
  energy-cutoff  :      600.00
  volume of cell :      418.04
      direct lattice vectors                 reciprocal lattice vectors
     0.000000000 -4.877688948  0.000000000     0.000000000 -0.205015123  0.000000000
    -8.247802068 -0.000000000  0.015571160    -0.121331604 -0.000000000 -0.046178796
     3.957728912  0.000000000-10.398659889    -0.000181684 -0.000000000 -0.096235387
  length of vectors
     4.877688948  8.247816767 11.126353653     0.205015123  0.129822338  0.096235558

VASP's OUTCAR for polymorph S736, relaxed in r2SCAN+D4
  FREE ENERGIE OF THE ION-ELECTRON SYSTEM (eV)
  ---------------------------------------------------
  free  energy   TOTEN  =      -309.83704746 eV
  energy  without entropy=     -309.83704746  energy(sigma->0) =     -309.83704746
  Edisp (eV):   -1.97060
  in kB      -2.10611    -2.09834    -2.26905     0.00000     0.00000    -0.05977
  external pressure =       -2.16 kB  Pullay stress =        0.00 kB
 VOLUME and BASIS-vectors are now :
 -----------------------------------------------------------------------------
  energy-cutoff  :      600.00
  volume of cell :      418.41
      direct lattice vectors                 reciprocal lattice vectors
     0.000000000 -4.880752825  0.000000000     0.000000000 -0.204886425  0.000000000
    -8.251158193  0.000000000  0.015040974    -0.121279284  0.000000000 -0.046177741
     3.958662449  0.000000000-10.396865203    -0.000175453  0.000000000 -0.096249642
  length of vectors
     4.880752825  8.251171902 11.125008514     0.204886425  0.129773065  0.096249802

VASP's OUTCAR for polymorph S736, relaxed in r2SCAN+rVV10
  FREE ENERGIE OF THE ION-ELECTRON SYSTEM (eV)
  ---------------------------------------------------
  free  energy   TOTEN  =      -301.78943875 eV
  energy  without entropy=     -301.78943875  energy(sigma->0) =     -301.78943875
  in kB      -1.26361    -1.30772    -1.19292     0.00000     0.00000    -0.02987
  external pressure =       -1.25 kB  Pullay stress =        0.00 kB
 VOLUME and BASIS-vectors are now :
 -----------------------------------------------------------------------------
  energy-cutoff  :      600.00
  volume of cell :      416.13
      direct lattice vectors                 reciprocal lattice vectors
     0.000000000 -4.869463135  0.000000000     0.000000000 -0.205361448  0.000000000
    -8.230032977 -0.000000000 -0.019451956    -0.121396834 -0.000000000 -0.046270536
     3.954140927  0.000000000-10.374208441     0.000227623  0.000000000 -0.096306138
  length of vectors
     4.869463135  8.230055964 11.102226410     0.205361448  0.129915949  0.096306407

VASP's OUTCAR for polymorph S2033, relaxed in r2SCAN+D3(BJ)
  FREE ENERGIE OF THE ION-ELECTRON SYSTEM (eV)
  ---------------------------------------------------
  free  energy   TOTEN  =      -154.70322255 eV
  energy  without entropy=     -154.70322255  energy(sigma->0) =     -154.70322255
 Edisp (eV)   -1.22519
  in kB      -2.21387    -2.22015    -2.23507     0.00000     0.00000     0.02706
  external pressure =       -2.22 kB  Pullay stress =        0.00 kB
 VOLUME and BASIS-vectors are now :
 -----------------------------------------------------------------------------
  energy-cutoff  :      600.00
  volume of cell :      161.82
      direct lattice vectors                 reciprocal lattice vectors
    -1.833224429  0.000000000  4.031507286     0.000045767  0.000000000  0.248066996
     3.568412000 -5.624510627 -0.000658352     0.140130106 -0.088896623  0.063720568
     3.568412000  5.624510627 -0.000658352     0.140130106  0.088896623  0.063720568
  length of vectors
     4.428742802  6.660982242  6.660982242     0.248067000  0.177762107  0.177762107

VASP's OUTCAR for polymorph S2033, relaxed in r2SCAN+D4
  FREE ENERGIE OF THE ION-ELECTRON SYSTEM (eV)
  ---------------------------------------------------
  free  energy   TOTEN  =      -154.72198340 eV
  energy  without entropy=     -154.72198340  energy(sigma->0) =     -154.72198340
  Edisp (eV):   -1.24220
  in kB      -1.51932    -1.38468    -1.40991     0.00000     0.00000    -0.07505
  external pressure =       -1.44 kB  Pullay stress =        0.00 kB
 VOLUME and BASIS-vectors are now :
 -----------------------------------------------------------------------------
  energy-cutoff  :      600.00
  volume of cell :      162.11
      direct lattice vectors                 reciprocal lattice vectors
    -1.832102236  0.000000000  4.031344230    -0.000142747 -0.000000000  0.247991344
     3.572199636 -5.627095872  0.002056201     0.139933175 -0.088855781  0.063594639
     3.572199636  5.627095872  0.002056201     0.139933175  0.088855781  0.063594639
  length of vectors
     4.428129956  6.665194852  6.665194852     0.247991385  0.177541323  0.177541323

VASP's OUTCAR for polymorph S2033, relaxed in r2SCAN+rVV10
  FREE ENERGIE OF THE ION-ELECTRON SYSTEM (eV)
  ---------------------------------------------------
  free  energy   TOTEN  =      -150.82802965 eV
  energy  without entropy=     -150.82802965  energy(sigma->0) =     -150.82802965
  in kB      -2.59238    -2.59931    -2.53934     0.00000     0.00000     0.00113
  external pressure =       -2.58 kB  Pullay stress =        0.00 kB
 VOLUME and BASIS-vectors are now :
 -----------------------------------------------------------------------------
  energy-cutoff  :      600.00
  volume of cell :      161.83
      direct lattice vectors                 reciprocal lattice vectors
    -1.832607224 -0.000000000  4.031771786    -0.000012942  0.000000000  0.248024029
     3.568249072 -5.624120596  0.000186186     0.140121424 -0.088902788  0.063690989
     3.568249072  5.624120596  0.000186186     0.140121424  0.088902788  0.063690989
  length of vectors
     4.428728143  6.660565588  6.660565588     0.248024030  0.177747746  0.177747746

VASP's OUTCAR for GeO2, relaxed in r2SCAN+D3(BJ)
  FREE ENERGIE OF THE ION-ELECTRON SYSTEM (eV)
  ---------------------------------------------------
  free  energy   TOTEN  =       -63.26191935 eV
  energy  without entropy=      -63.26191935  energy(sigma->0) =      -63.26191935
 Edisp (eV)   -0.59804
  in kB      -3.76849    -3.76849    -3.86515    -0.00000     0.00000     0.00000
  external pressure =       -3.80 kB  Pullay stress =        0.00 kB
 VOLUME and BASIS-vectors are now :
 -----------------------------------------------------------------------------
  energy-cutoff  :      600.00
  volume of cell :       55.72
      direct lattice vectors                 reciprocal lattice vectors
     0.000000000  0.000000000  2.873906797     0.000000000  0.000000000  0.347958396
     4.403118164  0.000000000  0.000000000     0.227111779  0.000000000  0.000000000
     0.000000000  4.403118164  0.000000000     0.000000000  0.227111779  0.000000000
  length of vectors
     2.873906797  4.403118164  4.403118164     0.347958396  0.227111779  0.227111779

VASP's OUTCAR for GeO2, relaxed in r2SCAN+D4
  FREE ENERGIE OF THE ION-ELECTRON SYSTEM (eV)
  ---------------------------------------------------
  free  energy   TOTEN  =       -63.27378048 eV
  energy  without entropy=      -63.27378048  energy(sigma->0) =      -63.27378048
  Edisp (eV):   -0.60964
  in kB      -7.24167    -7.24167    -7.43891     0.00000     0.00000     0.00000
  external pressure =       -7.31 kB  Pullay stress =        0.00 kB
 VOLUME and BASIS-vectors are now :
 -----------------------------------------------------------------------------
  energy-cutoff  :      600.00
  volume of cell :       55.74
      direct lattice vectors                 reciprocal lattice vectors
     0.000000000  0.000000000  2.874397000     0.000000000  0.000000000  0.347899055
     4.403724000  0.000000000  0.000000000     0.227080535  0.000000000  0.000000000
     0.000000000  4.403724000  0.000000000     0.000000000  0.227080535  0.000000000
  length of vectors
     2.874397000  4.403724000  4.403724000     0.347899055  0.227080535  0.227080535

VASP's OUTCAR for GeO2, relaxed in r2SCAN+rVV10
  FREE ENERGIE OF THE ION-ELECTRON SYSTEM (eV)
  ---------------------------------------------------
  free  energy   TOTEN  =       -61.30046304 eV
  energy  without entropy=      -61.30046304  energy(sigma->0) =      -61.30046304
  in kB      -4.08275    -4.08275    -3.32483     0.00000     0.00000     0.00000
  external pressure =       -3.83 kB  Pullay stress =        0.00 kB
 VOLUME and BASIS-vectors are now :
 -----------------------------------------------------------------------------
  energy-cutoff  :      600.00
  volume of cell :       55.73
      direct lattice vectors                 reciprocal lattice vectors
     0.000000000  0.000000000  2.875598393     0.000000000  0.000000000  0.347753707
     4.402273940  0.000000000  0.000000000     0.227155332  0.000000000  0.000000000
     0.000000000  4.402273940  0.000000000     0.000000000  0.227155332  0.000000000
  length of vectors
     2.875598393  4.402273940  4.402273940     0.347753707  0.227155332  0.227155332

VASP's OUTCAR for SiO2, relaxed in r2SCAN+D3(BJ)
  FREE ENERGIE OF THE ION-ELECTRON SYSTEM (eV)
  ---------------------------------------------------
  free  energy   TOTEN  =       -90.21627265 eV
  energy  without entropy=      -90.21627265  energy(sigma->0) =      -90.21627265
 Edisp (eV)   -0.64132
  in kB      -2.04624    -2.04624    -1.98308     0.00000    -0.00000     0.00000
  external pressure =       -2.03 kB  Pullay stress =        0.00 kB
 VOLUME and BASIS-vectors are now :
 -----------------------------------------------------------------------------
  energy-cutoff  :      600.00
  volume of cell :      110.76
      direct lattice vectors                 reciprocal lattice vectors
     4.875226362 -0.000000000  0.000000000     0.205118681  0.118425326  0.000000000
    -2.437613181  4.222069879  0.000000000     0.000000000  0.236850651  0.000000000
     0.000000000  0.000000000  5.381061647     0.000000000  0.000000000  0.185836934
  length of vectors
     4.875226362  4.875226362  5.381061647     0.236850651  0.236850651  0.185836934

VASP's OUTCAR for SiO2, relaxed in r2SCAN+D4
  FREE ENERGIE OF THE ION-ELECTRON SYSTEM (eV)
  ---------------------------------------------------
  free  energy   TOTEN  =       -90.22586572 eV
  energy  without entropy=      -90.22586572  energy(sigma->0) =      -90.22586572
  Edisp (eV):   -0.64898
  in kB      -2.06679    -2.06679    -2.00117     0.00000    -0.00000     0.00000
  external pressure =       -2.04 kB  Pullay stress =        0.00 kB
 VOLUME and BASIS-vectors are now :
 -----------------------------------------------------------------------------
  energy-cutoff  :      600.00
  volume of cell :      111.12
      direct lattice vectors                 reciprocal lattice vectors
     4.881035636 -0.000000000  0.000000000     0.204874554  0.118284379  0.000000000
    -2.440517818  4.227100857  0.000000000     0.000000000  0.236568758  0.000000000
     0.000000000  0.000000000  5.385775061     0.000000000  0.000000000  0.185674297
  length of vectors
     4.881035636  4.881035636  5.385775061     0.236568758  0.236568758  0.185674297

VASP's OUTCAR for SiO2, relaxed in r2SCAN+rVV10
  FREE ENERGIE OF THE ION-ELECTRON SYSTEM (eV)
  ---------------------------------------------------
  free  energy   TOTEN  =       -88.09428104 eV
  energy  without entropy=      -88.09428104  energy(sigma->0) =      -88.09428104
  in kB      -2.01319    -2.01319    -1.94399     0.00000    -0.00000     0.00000
  external pressure =       -1.99 kB  Pullay stress =        0.00 kB
 VOLUME and BASIS-vectors are now :
 -----------------------------------------------------------------------------
  energy-cutoff  :      600.00
  volume of cell :      110.12
      direct lattice vectors                 reciprocal lattice vectors
     4.864347256  0.000000000  0.000000000     0.205577428  0.118690184 -0.000000000
    -2.432173628  4.212648296  0.000000000     0.000000000  0.237380367  0.000000000
     0.000000000  0.000000000  5.374079031     0.000000000 -0.000000000  0.186078395
  length of vectors
     4.864347256  4.864347256  5.374079031     0.237380367  0.237380367  0.186078395

VASP's OUTCAR for SnO2, relaxed in r2SCAN+D3(BJ)
  FREE ENERGIE OF THE ION-ELECTRON SYSTEM (eV)
  ---------------------------------------------------
  free  energy   TOTEN  =       -85.40254947 eV
  energy  without entropy=      -85.40254947  energy(sigma->0) =      -85.40254947
 Edisp (eV)   -0.62669
  in kB      -2.42096    -2.42096    -2.58840    -0.00000     0.00000     0.00000
  external pressure =       -2.48 kB  Pullay stress =        0.00 kB
 VOLUME and BASIS-vectors are now :
 -----------------------------------------------------------------------------
  energy-cutoff  :      600.00
  volume of cell :       72.13
      direct lattice vectors                 reciprocal lattice vectors
     0.000000000  0.000000000  3.198046113     0.000000000  0.000000000  0.312690926
     4.749246344  0.000000000  0.000000000     0.210559724  0.000000000  0.000000000
     0.000000000  4.749246344  0.000000000     0.000000000  0.210559724  0.000000000
  length of vectors
     3.198046113  4.749246344  4.749246344     0.312690926  0.210559724  0.210559724

VASP's OUTCAR for SnO2, relaxed in r2SCAN+D4
  FREE ENERGIE OF THE ION-ELECTRON SYSTEM (eV)
  ---------------------------------------------------
  free  energy   TOTEN  =       -85.37565830 eV
  energy  without entropy=      -85.37565830  energy(sigma->0) =      -85.37565830
  Edisp (eV):   -0.59931
  in kB      -2.44712    -2.44712    -2.63646     0.00000     0.00000     0.00000
  external pressure =       -2.51 kB  Pullay stress =        0.00 kB
 VOLUME and BASIS-vectors are now :
 -----------------------------------------------------------------------------
  energy-cutoff  :      600.00
  volume of cell :       72.18
      direct lattice vectors                 reciprocal lattice vectors
     0.000000000  0.000000000  3.198608271     0.000000000  0.000000000  0.312635970
     4.750435522  0.000000000  0.000000000     0.210507015  0.000000000  0.000000000
     0.000000000  4.750435522  0.000000000     0.000000000  0.210507015  0.000000000
  length of vectors
     3.198608271  4.750435522  4.750435522     0.312635970  0.210507015  0.210507015

VASP's OUTCAR for SnO2, relaxed in r2SCAN+rVV10
  FREE ENERGIE OF THE ION-ELECTRON SYSTEM (eV)
  ---------------------------------------------------
  free  energy   TOTEN  =       -83.34047093 eV
  energy  without entropy=      -83.34047093  energy(sigma->0) =      -83.34047093
  in kB      -1.64613    -1.64613    -1.64570    -0.00000     0.00000     0.00000
  external pressure =       -1.65 kB  Pullay stress =        0.00 kB
 VOLUME and BASIS-vectors are now :
 -----------------------------------------------------------------------------
  energy-cutoff  :      600.00
  volume of cell :       72.13
      direct lattice vectors                 reciprocal lattice vectors
     0.000000000  0.000000000  3.200562892     0.000000000  0.000000000  0.312445040
     4.747257104  0.000000000  0.000000000     0.210647955  0.000000000  0.000000000
     0.000000000  4.747257104  0.000000000     0.000000000  0.210647955  0.000000000
  length of vectors
     3.200562892  4.747257104  4.747257104     0.312445040  0.210647955  0.210647955

VASP's OUTCAR for Sn, relaxed in r2SCAN+D3(BJ)
  FREE ENERGIE OF THE ION-ELECTRON SYSTEM (eV)
  ---------------------------------------------------
  free  energy   TOTEN  =       -49.79077824 eV
  energy  without entropy=      -49.79030686  energy(sigma->0) =      -49.79054255
 Edisp (eV)   -0.28553
  in kB      -1.48418    -1.48418    -1.48418    -0.00000    -0.00000     0.00000
  external pressure =       -1.48 kB  Pullay stress =        0.00 kB
 VOLUME and BASIS-vectors are now :
 -----------------------------------------------------------------------------
  energy-cutoff  :      600.00
  volume of cell :       70.04
      direct lattice vectors                 reciprocal lattice vectors
     0.000000000  3.271756239  3.271756239    -0.152823121  0.152823121  0.152823121
     3.271756239  0.000000000  3.271756239     0.152823121 -0.152823121  0.152823121
     3.271756239  3.271756239  0.000000000     0.152823121  0.152823121 -0.152823121
  length of vectors
     4.626962045  4.626962045  4.626962045     0.264697410  0.264697410  0.264697410

VASP's OUTCAR for Sn, relaxed in r2SCAN+D4
  FREE ENERGIE OF THE ION-ELECTRON SYSTEM (eV)
  ---------------------------------------------------
  free  energy   TOTEN  =       -49.72614071 eV
  energy  without entropy=      -49.72564929  energy(sigma->0) =      -49.72589500
  Edisp (eV):   -0.22002
  in kB      -1.50352    -1.50352    -1.50352     0.00000    -0.00000    -0.00000
  external pressure =       -1.50 kB  Pullay stress =        0.00 kB
 VOLUME and BASIS-vectors are now :
 -----------------------------------------------------------------------------
  energy-cutoff  :      600.00
  volume of cell :       70.32
      direct lattice vectors                 reciprocal lattice vectors
     0.000000000  3.276007412  3.276007412    -0.152624807  0.152624807  0.152624807
     3.276007412  0.000000000  3.276007412     0.152624807 -0.152624807  0.152624807
     3.276007412  3.276007412  0.000000000     0.152624807  0.152624807 -0.152624807
  length of vectors
     4.632974112  4.632974112  4.632974112     0.264353921  0.264353921  0.264353921

VASP's OUTCAR for Sn, relaxed in r2SCAN+rVV10
  FREE ENERGIE OF THE ION-ELECTRON SYSTEM (eV)
  ---------------------------------------------------
  free  energy   TOTEN  =       -48.61024882 eV
  energy  without entropy=      -48.60972858  energy(sigma->0) =      -48.60998870
  in kB      -1.81000    -1.81000    -1.81000    -0.00000     0.00000     0.00000
  external pressure =       -1.81 kB  Pullay stress =        0.00 kB
 VOLUME and BASIS-vectors are now :
 -----------------------------------------------------------------------------
  energy-cutoff  :      600.00
  volume of cell :       69.97
      direct lattice vectors                 reciprocal lattice vectors
    -0.000000000  3.270529970  3.270529970    -0.152880421  0.152880421  0.152880421
     3.270529970 -0.000000000  3.270529970     0.152880421 -0.152880421  0.152880421
     3.270529970  3.270529970 -0.000000000     0.152880421  0.152880421 -0.152880421
  length of vectors
     4.625227839  4.625227839  4.625227839     0.264796657  0.264796657  0.264796657

VASP's OUTCAR for SnGeO3, relaxed in r2SCAN+D3(BJ)
  FREE ENERGIE OF THE ION-ELECTRON SYSTEM (eV)
  ---------------------------------------------------
  free  energy   TOTEN  =      -130.84603842 eV
  energy  without entropy=     -130.84603842  energy(sigma->0) =     -130.84603842
 Edisp (eV)   -0.87700
  in kB      -4.31294    -4.31294    -4.10630     0.00000    -0.00000     0.00000
  external pressure =       -4.24 kB  Pullay stress =        0.00 kB
 VOLUME and BASIS-vectors are now :
 -----------------------------------------------------------------------------
  energy-cutoff  :      600.00
  volume of cell :      147.24
      direct lattice vectors                 reciprocal lattice vectors
    -4.934382121  0.000000000 -0.000000000    -0.202659619 -0.117005586  0.095472423
     2.467191060 -4.273300269  0.000000000    -0.000000000 -0.234011171  0.047736211
     2.467191060  1.424433423  6.982819214    -0.000000000 -0.000000000  0.143208634
  length of vectors
     4.934382121  4.934382121  7.541605034     0.252737436  0.238830429  0.143208634

VASP's OUTCAR for SnGeO3, relaxed in r2SCAN+D4
  FREE ENERGIE OF THE ION-ELECTRON SYSTEM (eV)
  ---------------------------------------------------
  free  energy   TOTEN  =      -130.87387041 eV
  energy  without entropy=     -130.87387041  energy(sigma->0) =     -130.87387041
  Edisp (eV):   -0.91217
  in kB      -0.60143    -0.60143    -0.89013    -0.00000    -0.00000    -0.00000
  external pressure =       -0.70 kB  Pullay stress =        0.00 kB
 VOLUME and BASIS-vectors are now :
 -----------------------------------------------------------------------------
  energy-cutoff  :      600.00
  volume of cell :      146.09
      direct lattice vectors                 reciprocal lattice vectors
    -2.465727174  4.270764742  0.000000000    -0.202779937  0.117075051  0.048054135
     2.465727174  4.270764742  0.000000000     0.202779937  0.117075051 -0.096108270
    -2.465727174 -1.423588247 -6.936621224    -0.000000000  0.000000000 -0.144162405
  length of vectors
     4.931454347  4.931454347  7.498208319     0.239030270  0.253106835  0.144162405

VASP's OUTCAR for SnGeO3, relaxed in r2SCAN+rVV10
  FREE ENERGIE OF THE ION-ELECTRON SYSTEM (eV)
  ---------------------------------------------------
  free  energy   TOTEN  =      -127.23554945 eV
  energy  without entropy=     -127.23554945  energy(sigma->0) =     -127.23554945
  in kB      -3.32728    -3.32728    -4.35609    -0.00000     0.00000     0.00000
  external pressure =       -3.67 kB  Pullay stress =        0.00 kB
 VOLUME and BASIS-vectors are now :
 -----------------------------------------------------------------------------
  energy-cutoff  :      600.00
  volume of cell :      147.33
      direct lattice vectors                 reciprocal lattice vectors
    -2.466086286  4.271386743 -0.000000000    -0.202750408  0.117058002  0.047662995
     2.466086286  4.271386743 -0.000000000     0.202750408  0.117058002  0.047662995
     0.000000000  2.847591162 -6.993545708    -0.000000000 -0.000000000 -0.142988985
  length of vectors
     4.932172572  4.932172572  7.551056680     0.238918532  0.238918532  0.142988985
